# Excerpts of the magnetic runs: RbVPo3 (part 2 of 3)

These runs are our DFT code's, and start from VASP's structure. Unless another functional is named they are based on r²SCAN, with a Hubbard U where the polymorph has one.

The nominal charges in RbVPo3 are Rb +1, V +5 and Po -2.


Starting structure, polymorph S24, from a relaxation in r²SCAN+rVV10 that didn't meet its tolerances
atoms  volume (Å³ an atom)
60     34.581

The state that goes on, after relaxation of the cell and atoms in r²SCAN+D4, polymorph S24
state    atoms  volume (Å³ an atom)  space group  E (eV)         gap (eV)  moments (μB)
start 1  60     35.849               P1           -682965.69732  0.0       V |m| 1.91 to 2.03 Po |m| 0.00 to 0.21

The primitive cell to which the supercells and wavevectors below refer, and its spins, polymorph S24
a =  10.3540   0.2047  -0.0788  (Å; length 10.356)
b =  -3.8696  14.2134   0.0588  (Å; length 14.731)
c =  -3.9374  -2.9488  14.5617  (Å; length 15.370)
element  fractional position   moment (μB)
V        0.5152 0.4981 0.0303  +1.97
V        0.5137 0.3136 0.9026  +1.96
V        0.8381 0.8539 0.6435  +1.97
V        0.9424 0.6928 0.5640  +2.02
V        0.6071 0.1424 0.8299  +1.98
V        0.7876 0.0070 0.7859  +1.97
V        0.0125 0.4977 0.5299  +1.98
V        0.0151 0.3144 0.4029  +1.96
V        0.3385 0.8529 0.1449  +1.98
V        0.4417 0.6914 0.0651  +2.03
V        0.1075 0.1427 0.3301  +1.97
V        0.2890 0.0073 0.2855  +1.91

Collinear spin orders in r²SCAN, polymorph S24: the lowest 14 of 27, each against parallel spins in its own supercell (rows of the matrix on the primitive cell)
supercell    spins                     above parallel (meV a primitive cell)  gap (eV)
101/010/002  ddddddduuuuudddddddddddd  271.880                                0.00
100/010/001  uudduddduudu              425.968                                0.02
100/010/001  udddddduuuuu              489.849                                0.00
100/010/001  uudddddduuuu              493.324                                0.00
100/010/001  uduuduuduudu              643.686                                0.00
100/010/001  uuuduuddduud              740.564                                0.00
100/010/001  uuduudduuudd              745.969                                0.00
100/010/001  uduuddduuuud              747.369                                0.00
100/010/001  uudduduuddud              747.823                                0.00
100/010/001  uuuudddddduu              748.748                                0.00
100/010/001  uuuuuddddddu              753.645                                0.00
100/010/001  ududddduduuu              764.314                                0.00
100/010/001  uududduududd              835.373                                0.00
100/010/001  udddduuddddu              880.538                                0.00

The order that is called the lowest from here on, polymorph S24
uuuuuuuuuuuu in 100/010/001

Heisenberg fit, E = −Σ J s·s′ over pairs of unit spins within 8.0 Å, polymorph S24: 27 orders, rms energy 839.437 meV, rms miss of an order that is left out 102.160 meV
pair  distance (Å)  pairs a cell  J (meV)         error (meV)
V–V   3.09–3.11     4             55.638          4.689
V–V   3.15–3.20     8             36.728          3.149
V–V   6.13–6.18     8             18.152          2.974
V–V   6.20–6.24     4             14.757          5.394
V–V   7.39–7.43     3             not determined
V–V   7.45–7.45     1             not determined
V–V   7.57–7.58     2             not determined
V–V   7.63–7.64     2             not determined
V–V   7.75–7.78     2             not determined
V–V   7.84–7.85     2             not determined
V–V   7.94–7.96     4             not determined

Our DFT code, HSE06, polymorph S24, the lowest order, run in supercell 101/010/002
Crystal: 120 atoms, lattice volume = 4301.922 Å³
Magnetization: 34.0000 μB (1145.0000 up, 1111.0000 down)
Absolute magnetization: 86.5722 μB (∫|ρ↑−ρ↓|, with the PAW one-centre terms)
E sigma→0 (E₀):  -1364929.043350 eV

Our DFT code, HSE06, polymorph S24, a rival (ddddddduuuuudddddddddddd in 101/010/002), run in supercell 101/010/002
Crystal: 120 atoms, lattice volume = 4301.922 Å³
Magnetization: -20.0000 μB (1118.0000 up, 1138.0000 down)
Absolute magnetization: 83.9824 μB (∫|ρ↑−ρ↓|, with the PAW one-centre terms)
E sigma→0 (E₀):  -1364928.312953 eV


Classical Monte Carlo on the fitted couplings, without anisotropy, polymorph S24. Those that aren't determined keep the damped fit's own values. The order parameter m is the root of the spins' share in their strongest wavevector, and the other columns are the largest cell's. χ is from the net moment's mean square with nothing subtracted, so in a cell with a net moment it grows with the cell
T (K)  m, 192 spins  m, 1152 spins  m, 4320 spins  C (k_B a spin)  χ (μB/T a spin)  net moment / saturation  wavevector
58.2   0.889         0.871          0.866          1.01            48.6             0.866                    0 0 0
77     0.845         0.827          0.819          1.11            32.9             0.819                    0 0 0
95.5   0.811         0.780          0.765          1.24            23.1             0.765                    0 0 0
127    0.725         0.688          0.663          1.17            13.1             0.662                    0 0 0
157    0.641         0.570          0.525          1.14            6.62             0.524                    0 0 0
208    0.465         0.249          0.152          1.19            0.18             0.094                    0.1 0 0
276    0.415         0.198          0.112          0.92            0.0354           0.047                    0.1 0 0
341    0.398         0.187          0.102          0.73            0.0155           0.034                    0 0 0.167

Peaks in that Monte Carlo, polymorph S24
spins  peak of m's variance (K)  maximum of smoothed C (K)  its height (k_B a spin)
192    175.85                    180                        1.44
1152   180.13                    180                        1.52
4320   180.82                    180                        1.51
peak of m's variance for 8 sets of couplings drawn from the fit's errors, each cooled through half as many temperatures, 192 spins (K): 173.45, 156.27, 178.06, 171.93, 179.25, 209.84, 160.77, 210.11
their standard deviation (K): 20.15
m at the lowest temperature (2 K), from the smallest cell to the largest: 0.996, 0.996, 0.996
the largest cell's strongest wavevector at the 48 temperatures below the peak: 0 0 0 at 48
its highest m there: 0.996

The lowest order after its own relaxation in r²SCAN+D4, polymorph S24
state         atoms  volume (Å³ an atom)  space group  E (eV)         gap (eV)  moments (μB)
lowest order  60     35.849               P1           -682965.69732  0.0       V |m| 1.91 to 2.03 Po |m| 0.00 to 0.21


Our DFT code, the lowest of the runs with spin–orbit coupling, polymorph S24. Fully relativistic potentials give this energy a zero of its own
Magnetization: |M| = 21.3083 μB,  M = (-8.1452, +16.0153, +11.4546) μB
E sigma→0 (E₀):  -680668.160137 eV



On the structure relaxed in HSE06+D4, polymorph S24 (60 atoms, P1, 34.708 Å³ an atom). The gaps are between the points of a coarse k-mesh, and so are upper limits
method and order        E (eV)        gap (eV)  net moment (μB)  moments (μB)
HSE06+D4, lowest order  -682483.2857  0.0       17.0             V |m| 2.10 to 2.18 Po |m| 0.04 to 0.28

The lowest order's own cell after that relaxation, and its moments over 0.3 μB, polymorph S24
a =  10.2644   0.2453  -0.0394  (Å; length 10.267)
b =  -3.7767  14.0184   0.0028  (Å; length 14.518)
c =  -3.8603  -2.9698  14.3972  (Å; length 15.199)
element  fractional position   moment (μB)
V        0.5069 0.4979 0.0302  +2.17
V        0.5176 0.3179 0.8975  +2.10
V        0.8343 0.8504 0.6391  +2.16
V        0.9494 0.6913 0.5728  +2.16
V        0.6132 0.1407 0.8400  +2.14
V        0.7897 0.0064 0.7868  +2.13
V        0.0033 0.4945 0.5283  +2.17
V        0.0244 0.3214 0.3936  +2.11
V        0.3348 0.8518 0.1389  +2.16
V        0.4469 0.6931 0.0701  +2.18
V        0.1118 0.1402 0.3398  +2.14
V        0.2880 0.0069 0.2860  +2.13

Starting structure, polymorph S5, from a relaxation in r²SCAN+rVV10 that didn't meet its tolerances
atoms  volume (Å³ an atom)
20     36.564

The state that goes on, after relaxation of the cell and atoms in r²SCAN+D4, polymorph S5
state    atoms  volume (Å³ an atom)  space group  E (eV)         gap (eV)  moments (μB)
start 1  20     37.636               P1           -227655.25917  0.0       V +2.16,+2.21,+2.22,+2.16 Po |m| 0.03 to 0.13

The primitive cell to which the supercells and wavevectors below refer, and its spins, polymorph S5
a =   7.8019  -0.0264   0.0108  (Å; length 7.802)
b =  -3.7317   9.9849  -0.3160  (Å; length 10.664)
c =  -3.8501  -2.0873   9.7347  (Å; length 10.674)
element  fractional position   moment (μB)
V        0.8996 0.1116 0.1364  +2.16
V        0.4555 0.6378 0.6112  +2.21
V        0.6571 0.8881 0.8624  +2.22
V        0.2132 0.3637 0.3881  +2.16




Our DFT code, HSE06, polymorph S5, the lowest order, run in supercell 110/020/001
Crystal: 40 atoms, lattice volume = 1505.424 Å³
Magnetization: 0.0000 μB (376.0000 up, 376.0000 down)
Absolute magnetization: 21.2096 μB (∫|ρ↑−ρ↓|, with the PAW one-centre terms)
E sigma→0 (E₀):  -454978.115617 eV

Our DFT code, HSE06, polymorph S5, a rival (uudd in 100/010/001), run in supercell 110/020/001
Crystal: 40 atoms, lattice volume = 1505.424 Å³
Magnetization: 0.0000 μB (376.0000 up, 376.0000 down)
Absolute magnetization: 21.2005 μB (∫|ρ↑−ρ↓|, with the PAW one-centre terms)
E sigma→0 (E₀):  -454978.111618 eV


Classical Monte Carlo on the fitted couplings, without anisotropy, polymorph S5. Those that aren't determined keep the damped fit's own values. The order parameter m is the root of the spins' share in their strongest wavevector, and the other columns are the largest cell's. χ is from the net moment's mean square with nothing subtracted, so in a cell with a net moment it grows with the cell
T (K)  m, 384 spins  m, 1440 spins  m, 5600 spins  C (k_B a spin)  χ (μB/T a spin)  net moment / saturation  wavevector
37.5   0.891         0.882          0.876          1.11            0.00444          0.005                    0 0.5 0.5
49.8   0.851         0.841          0.831          1.05            0.00401          0.005                    0 0.5 0.5
61.5   0.808         0.794          0.782          1.02            0.00446          0.006                    0 0.5 0.5
77     0.749         0.727          0.712          1.08            0.0043           0.007                    0 0.5 0.5
101    0.638         0.591          0.573          1.27            0.00467          0.008                    0 0.5 0.5
134    0.362         0.238          0.156          1.17            0.00585          0.011                    0 0.4 0.6
166    0.272         0.166          0.098          1.27            0.00528          0.011                    0 0.4 0.6
220    0.232         0.133          0.076          0.64            0.00511          0.013                    0.214 0.3 0.5
292    0.210         0.119          0.065          0.37            0.00421          0.013                    0.071 0.5 0.4

Peaks in that Monte Carlo, polymorph S5
spins  peak of m's variance (K)  maximum of smoothed C (K)  its height (k_B a spin)
384    122.9                     125                        1.58
1440   124.65                    125                        1.58
5600   123.91                    116                        1.57
peak of m's variance for 8 sets of couplings drawn from the fit's errors, each cooled through half as many temperatures, 384 spins (K): 171.42, 174.74, 117.4, 113.06, 100.46, 169.22, 120.08, 149.92
their standard deviation (K): 30.1
m at the lowest temperature (2 K), from the smallest cell to the largest: 0.995, 0.994, 0.994
the largest cell's strongest wavevector at the 49 temperatures below the peak: 0 0.5 0.5 at 49
its highest m there: 0.994

The lowest order after its own relaxation in r²SCAN+D4, polymorph S5. A supercell has its own k-mesh, so this energy doesn't compare with the primitive cell's
state         atoms  volume (Å³ an atom)  space group  E (eV)         gap (eV)  moments (μB)
lowest order  40     37.91                C2           -455310.92299  0.257     V +1.98,-1.97,+1.97,+1.97,-1.98,+1.97,-1.97,-1.97


Our DFT code, the lowest of the runs with spin–orbit coupling, polymorph S5. Fully relativistic potentials give this energy a zero of its own
Magnetization: |M| = 0.0000 μB,  M = (+0.0000, +0.0000, -0.0000) μB
E sigma→0 (E₀):  -453777.965739 eV



Our DFT code, high-frequency dielectric tensor by linear response in HSE06, polymorph S5, and the hybrid's share of exact exchange
  7.359    0.814    1.367
  0.814   38.090   37.823
  1.367   37.823   52.695
3 / trace = 3 / 98.144 = 0.031
Our DFT code warned that the k-mesh looks too coarse for this response.



Starting structure, polymorph S17, from a relaxation in r²SCAN+rVV10 that didn't meet its tolerances
atoms  volume (Å³ an atom)
25     36.436

The state that goes on, after relaxation of the cell and atoms in r²SCAN+D4, polymorph S17
state                    atoms  volume (Å³ an atom)  space group  E (eV)         gap (eV)  moments (μB)
start 1 (stopped short)  25     36.534               P1           -284567.74426  0.0       V +1.84,+1.62,+0.71,-1.86,+1.70 Po |m| 0.00 to 0.19

The primitive cell to which the supercells and wavevectors below refer, and its spins, polymorph S17
a =   7.7796   0.0122   0.0018  (Å; length 7.780)
b =  -3.7723   6.9777  -0.0120  (Å; length 7.932)
c =  -0.6282  -4.0348  16.8173  (Å; length 17.306)
element  fractional position   moment (μB)
V        0.5432 0.0160 0.6836  +1.84
V        0.6474 0.1902 0.8621  +1.62
V        0.4007 0.7579 0.1489  +0.71
V        0.4614 0.8520 0.3186  -1.86
V        0.5139 0.0153 0.4982  +1.70

Collinear spin orders in r²SCAN, polymorph S17: the lowest 14 of 27, each against parallel spins in its own supercell (rows of the matrix on the primitive cell)
supercell    spins                       above parallel (meV a primitive cell)  gap (eV)
110/020/001  uuddudduud (sizes changed)  -101.984                               0.00
101/010/002  uuuuuddddd (sizes changed)  -75.571                                0.00
100/020/001  uuududddud (sizes changed)  -54.253                                0.00
100/010/001  uuduu (sizes changed)       -10.202                                0.00
100/010/002  uuduuddudd (sizes changed)  -6.662                                 0.00
101/010/002  uduuududdd (sizes changed)  8.312                                  0.04
100/020/001  uddduduuud                  46.979                                 0.00
100/020/001  ududududud                  48.262                                 0.00
100/010/001  uuudu                       49.440                                 0.00
100/010/001  uuudu                       49.444                                 0.00
101/010/002  udduuduudd                  52.451                                 0.00
100/020/001  uuuddddduu                  85.979                                 0.00
100/020/001  uuuddddduu                  85.982                                 0.00
100/010/001  uuddd                       94.834                                 0.00
sizes changed or none kept: the order's moments changed size by over a third, or vanished. It is ranked, but left out of any Heisenberg fit

The order that is called the lowest from here on, polymorph S17
uuddudduud (sizes changed) in 110/020/001

Heisenberg fit, E = −Σ J s·s′ over pairs of unit spins within 7.75 Å, polymorph S17: 18 orders, rms energy 113.231 meV, rms miss of an order that is left out 15.521 meV
pair  distance (Å)  pairs a cell  J (meV)         error (meV)
V–V   2.85–2.85     1             -8.267          9.156
V–V   3.04–3.04     1             33.505          2.676
V–V   3.06–3.06     1             21.915          9.115
V–V   3.21–3.21     1             32.780          2.771
V–V   5.89–5.89     1             not determined
V–V   6.12–6.12     1             -4.114          3.438
V–V   6.15–6.15     1             11.499          2.380
V–V   6.40–6.40     1             not determined
V–V   6.61–6.61     1             2.378           2.533
V–V   7.00–7.00     1             not determined
in a few of the fitted runs a spin changed its size by about a third or more, which can distort the couplings






The lowest order after its own relaxation in r²SCAN+D4, polymorph S17. A supercell has its own k-mesh, so this energy doesn't compare with the primitive cell's
state         atoms  volume (Å³ an atom)  space group  E (eV)         gap (eV)  moments (μB)
lowest order  50     37.097               P1           -569135.97172  0.0       V |m| 1.42 to 2.08 Po |m| 0.03 to 0.22


Our DFT code, the lowest of the runs with spin–orbit coupling, polymorph S17. Fully relativistic potentials give this energy a zero of its own
Magnetization: |M| = 0.0000 μB,  M = (-0.0000, +0.0000, +0.0000) μB
E sigma→0 (E₀):  -567221.269899 eV

